# A search for the whole electrode reaction for S44: KSe5Br3N4O3

Its self-consistent runs, the preliminary ones and those for corrections included. Energies and band edges depend on the cutoff and k-points, and different programs and functionals share no zero
| Program | Functional | Cutoff (eV) | Cell | Å³/atom | k-points | Energy (eV) | Pressure (GPa) | Largest force (eV/Å) |
| --- | --- | --- | --- | --- | --- | --- | --- | --- |
| VASP | r2scan+rvv10 (spin) | 500 | N4 | 22.291 | 15 | −36.05273 |  | 0.8849 |
| VASP | r2scan+rvv10 | 600 | N4 | 20.298 | 9 | −36.10098 | 0.019 | 0.0264 |
| VASP | r2scan+rvv10 | 600 | N4 | 20.020 | 9 | −36.10134 | 0.048 | 0.0305 |
| VASP | r2scan+rvv10 | 600 | N4 | 20.020 | 39 | −36.10165 | −0.016 | 0.0299 |
| VASP | r2scan+rvv10 (spin) | 500 | Se8O16 | 15.414 | 7 | −223.52324 |  | 0.1769 |
| VASP | r2scan+rvv10 | 600 | Se8O16 | 14.462 | 5 | −223.63395 | 0.028 | 0.0123 |
| VASP | r2scan+rvv10 | 600 | Se8O16 | 14.462 | 12 | −223.63981 | 0.015 | 0.0177 |
| VASP | r2scan+rvv10 (spin) | 500 | K2Se1Br6 | 32.068 | 3 | −117.97140 |  | 0.0354 |
| VASP | r2scan+rvv10 | 600 | K2Se1Br6 | 30.701 | 3 | −118.00262 | 0.041 | 0.0062 |
| VASP | r2scan+rvv10 | 600 | K2Se1Br6 | 30.701 | 8 | −117.99000 | 0.078 | 0.0184 |
| VASP | r2scan+rvv10 (spin) | 500 | K1Br1 | 36.099 | 8 | −25.18646 |  | 0.0000 |
| VASP | r2scan+rvv10 | 600 | K1Br1 | 34.927 | 8 | −25.19224 | 0.014 | 0.0000 |
| VASP | r2scan+rvv10 | 600 | K1Br1 | 34.927 | 20 | −25.19265 | 0.019 | 0.0000 |
| VASP | r2scan+rvv10 (spin) | 500 | Li2O1 | 7.961 | 16 | −19.90133 |  | 0.0000 |
| VASP | r2scan+rvv10 | 600 | Li2O1 | 7.968 | 10 | −19.90801 | 0.002 | 0.0000 |
| VASP | r2scan+rvv10 | 600 | Li2O1 | 7.968 | 35 | −19.90823 | 0.003 | 0.0000 |
| VASP | r2scan+rvv10 (spin) | 500 | Li2Se1 | 17.959 | 10 | −26.54861 |  | 0.0000 |
| VASP | r2scan+rvv10 | 600 | Li2Se1 | 17.710 | 8 | −26.54874 | −0.004 | 0.0000 |
| VASP | r2scan+rvv10 | 600 | Li2Se1 | 17.710 | 20 | −26.55889 | −0.231 | 0.0000 |
| VASP | r2scan+rvv10 (spin) | 500 | Li5Br2N1 | 17.456 | 12 | −64.35396 |  | 0.1242 |
| VASP | r2scan+rvv10 | 600 | Li5Br2N1 | 16.910 | 8 | −64.38999 | 0.020 | 0.0194 |
| VASP | r2scan+rvv10 | 600 | Li5Br2N1 | 16.910 | 30 | −64.39134 | 0.052 | 0.0146 |
| VASP | r2scan+rvv10 (spin) | 500 | Li16Se2N4 | 11.078 | 6 | −145.24290 |  | 0.1054 |
| VASP | r2scan+rvv10 | 600 | Li16Se2N4 | 11.012 | 5 | −145.32435 | 0.009 | 0.0282 |
| VASP | r2scan+rvv10 | 600 | Li16Se2N4 | 11.012 | 12 | −145.31721 | 0.078 | 0.0308 |
